# More states and competing phases in DFT: Li5H2NO2

DFT here is VASP in r²SCAN+rVV10.

S2, as DFT relaxed it:
P-1; a 4.636, b 4.651, c 14.851, α 81.0, β 81.9, γ 90.0
Li 2i 0.114 0.838 0.815
Li 2i 0.823 0.080 0.343
Li 2i 0.386 0.153 0.185
Li 2i 0.323 0.080 0.343
Li 2i 0.750 0.000 0.500
Li 2i 0.602 0.347 0.814
Li 2i 0.322 0.580 0.343
Li 2i 0.898 0.661 0.186
Li 2i 0.822 0.580 0.343
Li 2i 0.250 0.500 0.500
H 2i 0.826 0.359 0.060
H 2i 0.324 0.080 0.060
H 2i 0.933 0.146 0.938
H 2i 0.567 0.581 0.062
N 2i 0.822 0.054 0.894
N 2i 0.321 0.552 0.895
O 2i 0.036 0.790 0.421
O 2i 0.893 0.632 0.736
O 2i 0.536 0.290 0.421
O 2i 0.393 0.132 0.736
Li has 4 N/O at 1.98–2.04 Å; H has 1 N at 1.02 Å.

The relaxation of S2 on the coarser k-mesh, printed by the script:
step   energy/eV  volume/Å³  force/(eV/Å)  pressure/GPa  cycles
   1  -247.25146    314.112        0.1157         0.445      12
   2   -247.2397    307.865        0.1161         1.351      10
   3  -247.26308     313.12        0.0407        -0.153      11
   4  -247.26358    313.049        0.0311        -0.222      11

VASP's OSZICAR for S2, on the final 5×5×2 k-mesh:
       N       E                     dE             d eps       ncg     rms          rms(c)
DAV:   1    -0.247443987075E+03   -0.24744E+03   -0.38163E+00  8104   0.148E+01    0.473E+00
DAV:   2    -0.247394191843E+03    0.49795E-01   -0.81836E-01  8552   0.492E+00    0.322E+00
DAV:   3    -0.247293147467E+03    0.10104E+00   -0.47379E-02  9080   0.268E+00    0.658E-01
DAV:   4    -0.247273926243E+03    0.19221E-01   -0.51584E-02  8824   0.108E+00    0.289E-01
DAV:   5    -0.247268649299E+03    0.52769E-02   -0.92624E-03  9064   0.500E-01    0.220E-01
DAV:   6    -0.247266198267E+03    0.24510E-02   -0.12113E-03  9632   0.404E-01    0.106E-01
DAV:   7    -0.247264940285E+03    0.12580E-02   -0.16724E-03  8728   0.439E-01    0.554E-02
DAV:   8    -0.247265108265E+03   -0.16798E-03   -0.21489E-03  8592   0.229E-01    0.366E-02
DAV:   9    -0.247265126967E+03   -0.18702E-04   -0.55521E-05  8608   0.559E-02    0.162E-02
DAV:  10    -0.247265131352E+03   -0.43850E-05   -0.62582E-06  5144   0.262E-02
   1 F= -.24726513E+03 E0= -.24726513E+03  d E =-.416894E-32

S3, as DFT relaxed it:
P-1; a 4.637, b 4.647, c 14.834, α 81.0, β 82.9, γ 90.0
Li 2i 0.879 0.152 0.186
Li 2i 0.634 0.339 0.814
Li 2i 0.689 0.423 0.657
Li 2i 0.811 0.078 0.343
Li 2i 0.621 0.840 0.814
Li 2i 0.689 0.922 0.657
Li 2i 0.811 0.578 0.343
Li 2i 0.866 0.653 0.186
Li 2i 0.750 0.500 0.500
Li 2i 0.750 0.000 0.500
H 2i 0.704 0.144 0.939
H 2i 0.044 0.084 0.062
H 2i 0.457 0.647 0.938
H 2i 0.203 0.419 0.939
N 2i 0.154 0.947 0.106
N 2i 0.346 0.555 0.894
O 2i 0.469 0.711 0.578
O 2i 0.031 0.789 0.422
O 2i 0.592 0.867 0.265
O 2i 0.908 0.633 0.735
Li has 4 N/O at 1.98–2.04 Å; H has 1 N at 1.02 Å.

The relaxation of S3 on the coarser k-mesh, printed by the script:
step   energy/eV  volume/Å³  force/(eV/Å)  pressure/GPa  cycles
   1  -247.25087    314.364        0.1148         0.458      12
   2  -247.23951    308.113        0.1204         1.354      12
   3  -247.26379    312.868        0.0403        -0.084      11
   4  -247.26499    313.261        0.0242        -0.126      11

VASP's OSZICAR for S3, on the final 5×5×2 k-mesh:
       N       E                     dE             d eps       ncg     rms          rms(c)
DAV:   1    -0.247447783279E+03   -0.24745E+03   -0.38177E+00  8176   0.148E+01    0.473E+00
DAV:   2    -0.247396969543E+03    0.50814E-01   -0.82333E-01  8592   0.492E+00    0.322E+00
DAV:   3    -0.247294657489E+03    0.10231E+00   -0.47824E-02  9120   0.272E+00    0.657E-01
DAV:   4    -0.247275212864E+03    0.19445E-01   -0.52134E-02  8920   0.109E+00    0.290E-01
DAV:   5    -0.247269863515E+03    0.53493E-02   -0.93860E-03  9080   0.503E-01    0.221E-01
DAV:   6    -0.247267423730E+03    0.24398E-02   -0.12414E-03  9672   0.401E-01    0.106E-01
DAV:   7    -0.247266169831E+03    0.12539E-02   -0.16517E-03  8776   0.441E-01    0.551E-02
DAV:   8    -0.247266337470E+03   -0.16764E-03   -0.21543E-03  8568   0.229E-01    0.365E-02
DAV:   9    -0.247266353082E+03   -0.15612E-04   -0.56593E-05  8656   0.555E-02    0.164E-02
DAV:  10    -0.247266357386E+03   -0.43038E-05   -0.62804E-06  5144   0.267E-02
   1 F= -.24726636E+03 E0= -.24726636E+03  d E =-.854542E-41

S4, as DFT relaxed it:
C2/c; a 29.414, b 4.647, c 4.632, α 90.0, β 98.7, γ 90.0
Li 8f 0.657 0.005 0.407
Li 4e 0.000 0.000 0.250
Li 8f 0.578 0.000 0.824
Li 8f 0.578 0.500 0.327
Li 8f 0.657 0.495 0.896
Li 4e 0.000 0.500 0.250
H 8f 0.781 0.364 0.418
H 8f 0.719 0.638 0.338
N 8f 0.697 0.751 0.190
O 8f 0.539 0.750 0.038
O 8f 0.618 0.250 0.113
Li has 4 N/O at 1.98–2.04 Å; H has 1 N at 1.02 Å.

The relaxation of S4 on the coarser k-mesh, printed by the script:
step   energy/eV  volume/Å³  force/(eV/Å)  pressure/GPa  cycles
   1  -247.25448      313.5        0.1249         0.471      12
   2  -247.24055    307.266        0.1254         1.397      10
   3  -247.26458    312.883        0.0209        -0.034      12

VASP's OSZICAR for S4, on the final 5×5×2 k-mesh:
       N       E                     dE             d eps       ncg     rms          rms(c)
DAV:   1    -0.247449119135E+03   -0.24745E+03   -0.38028E+00  8112   0.148E+01    0.473E+00
DAV:   2    -0.247397834228E+03    0.51285E-01   -0.82826E-01  8560   0.495E+00    0.322E+00
DAV:   3    -0.247294409115E+03    0.10343E+00   -0.47970E-02  9072   0.268E+00    0.657E-01
DAV:   4    -0.247274795518E+03    0.19614E-01   -0.52544E-02  8792   0.109E+00    0.289E-01
DAV:   5    -0.247269330580E+03    0.54649E-02   -0.94130E-03  9064   0.507E-01    0.220E-01
DAV:   6    -0.247266943048E+03    0.23875E-02   -0.12644E-03  9488   0.398E-01    0.106E-01
DAV:   7    -0.247265681898E+03    0.12612E-02   -0.15888E-03  8736   0.439E-01    0.544E-02
DAV:   8    -0.247265845905E+03   -0.16401E-03   -0.21587E-03  8600   0.230E-01    0.376E-02
DAV:   9    -0.247265862657E+03   -0.16752E-04   -0.58796E-05  8760   0.558E-02    0.171E-02
DAV:  10    -0.247265866546E+03   -0.38891E-05   -0.60342E-06  5160   0.259E-02
   1 F= -.24726587E+03 E0= -.24726587E+03  d E =-.493568E-39

S6, as DFT relaxed it:
P-1; a 4.635, b 4.636, c 14.880, α 94.5, β 95.6, γ 90.1
Li 2i 0.089 0.821 0.309
Li 2i 0.500 0.750 0.000
Li 2i 0.046 0.288 0.154
Li 2i 0.897 0.680 0.691
Li 2i 0.546 0.787 0.154
Li 2i 0.602 0.330 0.309
Li 2i 0.454 0.713 0.846
Li 2i 0.411 0.171 0.691
Li 2i 0.954 0.212 0.846
Li 2i 0.000 0.750 0.000
H 2i 0.994 0.274 0.568
H 2i 0.733 0.776 0.567
H 2i 0.511 0.985 0.429
H 2i 0.235 0.517 0.569
N 2i 0.371 0.095 0.387
N 2i 0.870 0.596 0.388
O 2i 0.273 0.019 0.077
O 2i 0.773 0.519 0.077
O 2i 0.821 0.056 0.231
O 2i 0.321 0.556 0.231
Li has 4 N/O at 1.97–2.04 Å; H has 1 N at 1.02 Å.

The relaxation of S6 on the coarser k-mesh, printed by the script:
step   energy/eV  volume/Å³  force/(eV/Å)  pressure/GPa  cycles
   1  -247.21036    318.279        0.1168         0.462      12
   2  -247.19676     311.95        0.1214         1.353      10
   3  -247.21959    317.278        0.0228         0.022      12

VASP's OSZICAR for S6, on the final 5×5×2 k-mesh:
       N       E                     dE             d eps       ncg     rms          rms(c)
DAV:   1    -0.247429855006E+03   -0.24743E+03   -0.38482E+00  8280   0.150E+01    0.476E+00
DAV:   2    -0.247369446849E+03    0.60408E-01   -0.87909E-01  8640   0.500E+00    0.327E+00
DAV:   3    -0.247252510388E+03    0.11694E+00   -0.53244E-02  9088   0.280E+00    0.661E-01
DAV:   4    -0.247230635364E+03    0.21875E-01   -0.59140E-02  8840   0.115E+00    0.299E-01
DAV:   5    -0.247224749901E+03    0.58855E-02   -0.10683E-02  9136   0.531E-01    0.220E-01
DAV:   6    -0.247222068201E+03    0.26817E-02   -0.14449E-03  9536   0.415E-01    0.108E-01
DAV:   7    -0.247220783970E+03    0.12842E-02   -0.17276E-03  8672   0.448E-01    0.563E-02
DAV:   8    -0.247220954363E+03   -0.17039E-03   -0.24127E-03  8600   0.236E-01    0.391E-02
DAV:   9    -0.247220970312E+03   -0.15949E-04   -0.67579E-05  9000   0.592E-02    0.190E-02
DAV:  10    -0.247220974396E+03   -0.40840E-05   -0.52660E-06  5304   0.279E-02
   1 F= -.24722097E+03 E0= -.24722097E+03  d E =-.699843E-51

S8, as DFT relaxed it:
P-1; a 4.635, b 4.636, c 15.074, α 81.3, β 89.7, γ 90.0
Li 2i 0.514 0.396 0.194
Li 2i 0.497 0.674 0.653
Li 2i 0.501 0.104 0.806
Li 2i 0.495 0.174 0.653
Li 2i 0.500 0.750 0.500
Li 2i 0.000 0.250 0.500
Li 2i 0.999 0.905 0.194
Li 2i 0.995 0.177 0.653
Li 2i 0.986 0.595 0.806
Li 2i 0.997 0.677 0.653
H 2i 0.363 0.668 0.927
H 2i 0.622 0.169 0.928
H 2i 0.136 0.589 0.073
H 2i 0.122 0.908 0.928
N 2i 0.258 0.689 0.116
N 2i 0.758 0.190 0.116
O 2i 0.748 0.463 0.576
O 2i 0.755 0.613 0.271
O 2i 0.248 0.963 0.576
O 2i 0.255 0.113 0.271
Li has 4 N/O at 1.98–2.04 Å; H has 1 N at 1.02 Å.

The relaxation of S8 on the coarser k-mesh, printed by the script:
step   energy/eV  volume/Å³  force/(eV/Å)  pressure/GPa  cycles
   1  -247.17853    321.269        0.1132         0.455      10
   2  -247.16623     314.88        0.1175         1.337      10
   3  -247.18817     320.14        0.0297         0.034      13

VASP's OSZICAR for S8, on the final 5×5×2 k-mesh:
       N       E                     dE             d eps       ncg     rms          rms(c)
DAV:   1    -0.247252219267E+03   -0.24725E+03   -0.38618E+00  8256   0.131E+01    0.458E+00
DAV:   2    -0.247239027334E+03    0.13192E-01   -0.35284E-01  8408   0.327E+00    0.292E+00
DAV:   3    -0.247196523472E+03    0.42504E-01   -0.42778E-02  9168   0.229E+00    0.303E-01
DAV:   4    -0.247194860707E+03    0.16628E-02   -0.26447E-02  8568   0.694E-01    0.210E-01
DAV:   5    -0.247192025504E+03    0.28352E-02   -0.44192E-03  8936   0.343E-01    0.124E-01
DAV:   6    -0.247191747616E+03    0.27789E-03   -0.75440E-04  9288   0.173E-01    0.792E-02
DAV:   7    -0.247191060109E+03    0.68751E-03   -0.40174E-04  9928   0.359E-01    0.353E-02
DAV:   8    -0.247191149737E+03   -0.89629E-04   -0.62478E-04  8520   0.110E-01    0.260E-02
DAV:   9    -0.247191159943E+03   -0.10205E-04   -0.16024E-05  6544   0.268E-02
   1 F= -.24719116E+03 E0= -.24719116E+03  d E =-.779011E-32

S28, as DFT relaxed it:
P-421m; a 3.294, b 3.294, c 14.151, α 90.0, β 90.0, γ 90.0
Li 4d 0.500 0.500 0.823
Li 4d 0.000 0.000 0.339
Li 2b 0.000 0.000 0.500
H 4e 0.669 0.831 0.051
N 2c 0.000 0.500 0.903
O 2c 0.500 0.000 0.419
O 2c 0.500 0.000 0.742
Li has 4 N/O at 2.00 Å; H has 1 N at 1.02 Å.

The relaxation of S28 on the coarser k-mesh, printed by the script:
step   energy/eV  volume/Å³  force/(eV/Å)  pressure/GPa  cycles
   1  -123.61518    154.043        0.1108         0.484      11
   2  -123.60754     150.98        0.1046         1.424      10
   3  -123.62037    153.795        0.0245        -0.123      11
   4  -123.61077    152.504        0.0511        -0.175      13
   5  -123.62044     153.53        0.0165        -0.114      12

VASP's OSZICAR for S28, on the final 7×7×2 k-mesh:
       N       E                     dE             d eps       ncg     rms          rms(c)
DAV:   1    -0.123697858222E+03   -0.12370E+03   -0.19264E+00  3216   0.138E+01    0.340E+00
DAV:   2    -0.123674360748E+03    0.23497E-01   -0.33095E-01  3376   0.408E+00    0.220E+00
DAV:   3    -0.123633220866E+03    0.41140E-01   -0.25868E-02  3592   0.246E+00    0.507E-01
DAV:   4    -0.123624639089E+03    0.85818E-02   -0.20162E-02  3368   0.903E-01    0.195E-01
DAV:   5    -0.123622704126E+03    0.19350E-02   -0.35019E-03  3736   0.424E-01    0.150E-01
DAV:   6    -0.123621282378E+03    0.14217E-02   -0.62106E-04  4280   0.467E-01    0.623E-02
DAV:   7    -0.123620874956E+03    0.40742E-03   -0.10084E-03  3416   0.393E-01    0.352E-02
DAV:   8    -0.123620922463E+03   -0.47507E-04   -0.60799E-04  3248   0.171E-01    0.230E-02
DAV:   9    -0.123620927673E+03   -0.52108E-05   -0.20122E-05  3240   0.424E-02
   1 F= -.12362093E+03 E0= -.12362093E+03  d E =-.217081E-11

S36, as DFT relaxed it:
P-1; a 4.671, b 7.306, c 14.761, α 81.0, β 82.3, γ 71.6
Li 2i 0.488 0.251 0.314
Li 2i 0.343 0.080 0.683
Li 2i 0.299 0.039 0.842
Li 2i 0.035 0.294 0.157
Li 2i 0.842 0.078 0.688
Li 2i 0.798 0.039 0.844
Li 2i 0.536 0.294 0.157
Li 2i 0.980 0.255 0.315
Li 2i 0.583 0.333 0.000
Li 2i 0.083 0.333 0.000
Li 2i 0.824 0.591 0.315
Li 2i 0.669 0.414 0.686
Li 2i 0.631 0.372 0.843
Li 2i 0.132 0.373 0.843
Li 2i 0.250 0.000 0.999
H 2i 0.692 0.839 0.564
H 2i 0.758 0.299 0.440
H 2i 0.688 0.055 0.561
H 2i 0.470 0.485 0.437
H 2i 0.055 0.164 0.563
H 2i 0.931 0.623 0.438
N 2i 0.630 0.401 0.394
N 2i 0.712 0.932 0.606
N 2i 0.978 0.733 0.393
O 2i 0.608 0.853 0.922
O 2i 0.726 0.480 0.079
O 2i 0.846 0.107 0.235
O 2i 0.487 0.225 0.765
O 2i 0.940 0.187 0.922
O 2i 0.179 0.440 0.236
Li has 4 N/O at 1.98–2.03 Å; H has 1 N at 1.02 Å.

The relaxation of S36 on the coarser k-mesh, printed by the script:
step   energy/eV  volume/Å³  force/(eV/Å)  pressure/GPa  cycles
   1  -370.69651    473.179        0.1273          0.44      12
   2  -370.68386    465.173        0.1367         1.205      10
   3  -370.71205     472.48        0.0366        -0.152      11
   4  -370.71317    470.175        0.0394        -0.114      11

VASP's OSZICAR for S36, on the final 5×4×2 k-mesh:
       N       E                     dE             d eps       ncg     rms          rms(c)
DAV:   1    -0.370770769732E+03   -0.37077E+03   -0.54156E+00  9165   0.118E+01    0.599E+00
DAV:   2    -0.370742494888E+03    0.28275E-01   -0.27105E-01 11565   0.248E+00    0.343E+00
DAV:   3    -0.370719629301E+03    0.22866E-01   -0.29024E-02 12015   0.123E+00    0.523E-01
DAV:   4    -0.370716748708E+03    0.28806E-02   -0.10106E-02 12015   0.512E-01    0.138E-01
DAV:   5    -0.370715774272E+03    0.97444E-03   -0.11442E-03 11760   0.189E-01    0.725E-02
DAV:   6    -0.370715329852E+03    0.44442E-03   -0.21768E-04 12825   0.206E-01    0.332E-02
DAV:   7    -0.370715216321E+03    0.11353E-03   -0.44664E-04 11400   0.126E-01    0.250E-02
DAV:   8    -0.370715269413E+03   -0.53091E-04   -0.27114E-04 11385   0.683E-02    0.164E-02
DAV:   9    -0.370715291915E+03   -0.22502E-04   -0.71192E-06  6240   0.171E-02    0.869E-03
DAV:  10    -0.370715305045E+03   -0.13130E-04   -0.28029E-06  5925   0.108E-02
   1 F= -.37071531E+03 E0= -.37071531E+03  d E =-.803888E-11

S39, as DFT relaxed it:
P1; a 4.614, b 7.396, c 15.053, α 101.4, β 94.4, γ 108.1
Li 0.116 0.351 0.188
Li 0.424 0.663 0.813
Li 0.342 0.584 0.656
Li 0.688 0.428 0.344
Li 0.924 0.663 0.812
Li 0.842 0.584 0.656
Li 0.188 0.428 0.344
Li 0.616 0.350 0.188
Li 0.262 0.506 0.500
Li 0.762 0.506 0.500
Li 0.442 0.016 0.186
Li 0.755 0.328 0.812
Li 0.674 0.250 0.656
Li 0.021 0.095 0.344
Li 0.257 0.330 0.814
Li 0.175 0.251 0.657
Li 0.520 0.095 0.343
Li 0.944 0.018 0.188
Li 0.595 0.172 0.500
Li 0.096 0.172 0.500
Li 0.773 0.684 0.188
Li 0.084 0.996 0.812
Li 0.009 0.917 0.656
Li 0.355 0.762 0.344
Li 0.583 0.995 0.812
Li 0.509 0.917 0.656
Li 0.855 0.762 0.344
Li 0.273 0.683 0.187
Li 0.928 0.839 0.500
Li 0.428 0.839 0.500
H 0.822 0.554 0.935
H 0.561 0.470 0.065
H 0.486 0.564 0.935
H 0.208 0.440 0.065
H 0.143 0.212 0.935
H 0.882 0.111 0.064
H 0.815 0.235 0.935
H 0.557 0.138 0.065
H 0.490 0.905 0.936
H 0.210 0.782 0.064
H 0.138 0.879 0.935
H 0.875 0.794 0.065
N 0.406 0.477 0.109
N 0.631 0.535 0.891
N 0.742 0.145 0.109
N 0.957 0.201 0.891
N 0.066 0.811 0.109
N 0.292 0.868 0.891
O 0.469 0.378 0.578
O 0.559 0.634 0.422
O 0.317 0.223 0.266
O 0.714 0.790 0.734
O 0.802 0.045 0.578
O 0.892 0.300 0.422
O 0.648 0.889 0.265
O 0.049 0.457 0.735
O 0.136 0.711 0.578
O 0.225 0.967 0.422
O 0.983 0.556 0.266
O 0.381 0.123 0.734
Li has 4 N/O at 1.99–2.02 Å; H has 1 N at 1.02 Å.

The relaxation of S39 on the coarser k-mesh, printed by the script:
step   energy/eV  volume/Å³  force/(eV/Å)  pressure/GPa  cycles
   1   -370.6947    474.911        0.1153         0.439      13
   2  -370.68246    466.979        0.1147          1.18      10
   3   -370.7107    473.414        0.0369        -0.068      11

VASP's OSZICAR for S39, on the final 5×4×2 k-mesh:
       N       E                     dE             d eps       ncg     rms          rms(c)
DAV:   1    -0.370769623591E+03   -0.37077E+03   -0.54548E+00  9540   0.116E+01    0.602E+00
DAV:   2    -0.370740430318E+03    0.29193E-01   -0.25121E-01 11430   0.235E+00    0.343E+00
DAV:   3    -0.370717697102E+03    0.22733E-01   -0.29885E-02 12090   0.117E+00    0.521E-01
DAV:   4    -0.370714785217E+03    0.29119E-02   -0.96572E-03 12375   0.481E-01    0.137E-01
DAV:   5    -0.370713831887E+03    0.95333E-03   -0.10287E-03 11685   0.176E-01    0.730E-02
DAV:   6    -0.370713333549E+03    0.49834E-03   -0.22211E-04 13545   0.227E-01    0.299E-02
DAV:   7    -0.370713279334E+03    0.54214E-04   -0.49144E-04 11115   0.108E-01    0.244E-02
DAV:   8    -0.370713313422E+03   -0.34088E-04   -0.17609E-04 11280   0.540E-02    0.165E-02
DAV:   9    -0.370713338505E+03   -0.25083E-04   -0.11657E-05  6795   0.203E-02    0.715E-03
DAV:  10    -0.370713348330E+03   -0.98246E-05   -0.26298E-06  6120   0.110E-02
   1 F= -.37071335E+03 E0= -.37071335E+03  d E =-.712555E-11

LiHO, as DFT relaxed it:
P42/mbc; a 5.985, b 5.985, c 5.072, α 90.0, β 90.0, γ 90.0
Li 4b 0.000 0.000 0.750
Li 4d 0.500 0.000 0.250
H 8h 0.753 0.302 0.000
O 8h 0.749 0.464 0.000
Li has 4 O at 1.97–1.98 Å; H has 1 O at 0.97 Å.

The relaxation of LiHO on the coarser k-mesh, printed by the script:
step   energy/eV  volume/Å³  force/(eV/Å)  pressure/GPa  cycles
   1  -145.93105    182.106        0.0202         -0.21       7
   2  -145.92146    178.488        0.0232          0.92       9
   3   -145.9333    181.659        0.0034        -0.173      12

VASP's OSZICAR for LiHO, on the final 5×4×4 k-mesh:
       N       E                     dE             d eps       ncg     rms          rms(c)
DAV:   1    -0.145964625938E+03   -0.14596E+03   -0.29214E+00  3192   0.168E+01    0.288E+00
DAV:   2    -0.145951432839E+03    0.13193E-01   -0.88408E-02  3800   0.240E+00    0.167E+00
DAV:   3    -0.145952857244E+03   -0.14244E-02   -0.43510E-03  3688   0.410E-01    0.743E-01
DAV:   4    -0.145954080096E+03   -0.12229E-02   -0.60021E-04  3568   0.151E-01    0.835E-02
DAV:   5    -0.145953887599E+03    0.19250E-03   -0.29872E-05  3352   0.450E-02    0.328E-02
DAV:   6    -0.145953921285E+03   -0.33686E-04   -0.51238E-06  2432   0.171E-02    0.377E-03
DAV:   7    -0.145953920200E+03    0.10848E-05   -0.15428E-06  1856   0.162E-02
   1 F= -.14595392E+03 E0= -.14595392E+03  d E =-.811727E-44

Li4HN, as DFT relaxed it:
I41/a (origin choice 1); a 4.823, b 4.823, c 9.834, α 90.0, β 90.0, γ 90.0
Li 16f 0.294 0.309 0.158
H 4a 0.000 0.500 0.250
N 4b 0.500 0.000 0.250
Li has 2 N at 2.01–2.06 Å; H has 8 N at 3.41–3.44 Å.

The relaxation of Li4HN on the coarser k-mesh, printed by the script:
step  energy/eV  volume/Å³  force/(eV/Å)  pressure/GPa  cycles
   1  -62.91184    114.095         0.035         0.174       8
   2  -62.90663    116.392        0.0427        -0.778      12
   3  -62.91803    114.268        0.0181        -0.001      11
   4  -62.91803    114.381        0.0094        -0.033      12

VASP's OSZICAR for Li4HN, on the final 5×5×5 k-mesh:
       N       E                     dE             d eps       ncg     rms          rms(c)
DAV:   1    -0.629382617447E+02   -0.62938E+02   -0.13843E+00  1672   0.862E+00    0.313E+00
DAV:   2    -0.629217108511E+02    0.16551E-01   -0.68696E-02  2288   0.192E+00    0.130E+00
DAV:   3    -0.629192754285E+02    0.24354E-02   -0.46343E-03  2052   0.696E-01    0.632E-01
DAV:   4    -0.629182961766E+02    0.97925E-03   -0.15286E-03  1824   0.309E-01    0.487E-02
DAV:   5    -0.629182589381E+02    0.37239E-04   -0.74176E-05  2140   0.654E-02    0.183E-02
DAV:   6    -0.629181889344E+02    0.70004E-04   -0.17292E-05  1584   0.375E-02    0.849E-03
DAV:   7    -0.629182019793E+02   -0.13045E-04   -0.34078E-06  1408   0.153E-02    0.288E-03
DAV:   8    -0.629182022870E+02   -0.30771E-06   -0.59359E-07  1008   0.783E-03
   1 F= -.62918202E+02 E0= -.62918202E+02  d E =-.305648E-35

H3N, as DFT relaxed it:
P213; a 4.877, b 4.877, c 4.877, α 90.0, β 90.0, γ 90.0
H 12b 0.023 0.361 0.364
N 4a 0.035 0.035 0.035
H has 1 N at 1.02 Å.

The relaxation of H3N on the coarser k-mesh, printed by the script:
step  energy/eV  volume/Å³  force/(eV/Å)  pressure/GPa  cycles
   1  -82.39492    152.727         0.119        -0.969       7
   2   -82.4187    149.693        0.1262        -0.899       8
   3  -82.48217    141.375        0.1384        -0.624       9
   4  -82.53473    133.372        0.1438        -0.317       9
   5  -82.57431    125.676        0.0966        -0.192       9
   6   -82.5971    118.282        0.0698         -0.61       8
   7  -82.59759    115.034        0.0303        -0.034       8
   8  -82.60022    115.558        0.0742        -0.624       8
   9  -82.60195     116.17        0.0246         -0.33       9
  10  -82.60064    115.989        0.0103        -0.306       8

VASP's OSZICAR for H3N, on the final 5×5×5 k-mesh:
       N       E                     dE             d eps       ncg     rms          rms(c)
DAV:   1    -0.825997267001E+02   -0.82600E+02   -0.73508E-01  1056   0.744E+00    0.615E-01
DAV:   2    -0.826007771976E+02   -0.10505E-02   -0.20392E-02  1440   0.762E-01    0.344E-01
DAV:   3    -0.826011204553E+02   -0.34326E-03   -0.79617E-04  1392   0.165E-01    0.126E-01
DAV:   4    -0.826012037695E+02   -0.83314E-04   -0.10253E-04  1408   0.591E-02    0.964E-03
DAV:   5    -0.826012104363E+02   -0.66668E-05   -0.69838E-06  1520   0.140E-02    0.448E-03
DAV:   6    -0.826012115060E+02   -0.10696E-05   -0.10855E-06  1232   0.608E-03
   1 F= -.82601212E+02 E0= -.82601212E+02  d E =-.201319E-34
